# A search for the easiest sulfiding for F1-2: Sr6Ti3Ge2RuO18

Its self-consistent runs, the preliminary ones and those for corrections included. Energies and band edges depend on the cutoff and k-points, and different programs and functionals share no zero
| Program | Functional | Cutoff (eV) | Cell | Å³/atom | k-points | Energy (eV) | Pressure (GPa) | Largest force (eV/Å) |
| --- | --- | --- | --- | --- | --- | --- | --- | --- |
| VASP | r2scan+rvv10 (spin) | 500 | Sr2Ge1Ti1O6 | 11.342 | 8 | −132.63279 |  | 0.0613 |
| VASP | r2scan+rvv10 | 600 | Sr2Ge1Ti1O6 | 11.366 | 4 | −132.63808 | 0.004 | 0.0018 |
| VASP | r2scan+rvv10 | 600 | Sr2Ge1Ti1O6 | 11.366 | 16 | −132.65443 | −0.019 | 0.0035 |
| VASP | r2scan+rvv10 (spin) | 500 | O24Ru4Sr8Ti4 | 11.975 | 6 | −567.20354 |  | 0.0271 |
| VASP | r2scan+rvv10 (spin) | 600 | O24Ru4Sr8Ti4 | 11.902 | 6 | −567.34636 | −0.055 | 0.0032 |
| VASP | r2scan+rvv10 | 500 | O24Ru4Sr8Ti4 | 11.902 | 9 | −565.90505 |  | 0.0845 |
| VASP | r2scan+rvv10 (spin) | 500 | O24Ru4Sr8Ti4 | 11.902 | 9 | −567.34692 |  | 0.0762 |
| VASP | r2scan+rvv10 (spin) | 500 | O24Ru4Sr8Ti4 | 11.902 | 15 | −566.83254 |  | 0.4038 |
| VASP | r2scan+rvv10 (spin) | 500 | O24Ru4Sr8Ti4 | 11.902 | 9 | −566.64911 |  | 0.1723 |
| VASP | r2scan+rvv10 (spin) | 600 | O24Ru4Sr8Ti4 | 11.900 | 10 | −566.96105 | −0.019 | 0.0050 |
| VASP | r2scan+rvv10 (spin) | 600 | O24Ru4Sr8Ti4 | 11.902 | 20 | −567.44341 | −0.068 | 0.0203 |
| VASP | r2scan+rvv10 (spin) | 600 | O24Ru4Sr8Ti4 | 11.900 | 33 | −566.98760 | 0.004 | 0.1776 |
| VASP | r2scan+rvv10 (spin) | 600 | O24Ru4Sr8Ti4 | 11.901 | 33 | −567.00287 | −0.004 | 0.0032 |
| VASP | r2scan+rvv10 | 600 | S1H2 | 650.000 | 1 | −14.82476 | −0.001 | 0.0001 |
| VASP | r2scan+rvv10 | 600 | S1H2 | 650.000 | 1 | −14.82476 | −0.001 | 0.0002 |
| VASP | r2scan+rvv10 | 600 | O1H2 | 650.000 | 1 | −15.06426 | −0.002 | 0.0012 |
| VASP | r2scan+rvv10 | 600 | O1H2 | 650.000 | 1 | −15.06427 | −0.002 | 0.0012 |
| VASP | r2scan+rvv10 (spin) | 500 | Ru4S8 | 14.992 | 6 | −170.88423 |  | 0.0162 |
| VASP | r2scan+rvv10 | 600 | Ru4S8 | 14.782 | 6 | −170.96520 | −0.004 | 0.0022 |
| VASP | r2scan+rvv10 | 600 | Ru4S8 | 14.782 | 15 | −170.97122 | −0.030 | 0.0018 |
| VASP | r2scan+rvv10 | 600 | Ru4S8 | 14.782 | 12 | −170.97132 | −0.029 | 0.0016 |
| VASP | r2scan+rvv10 (spin) | 500 | Sr16Ge8O32 | 14.966 | 5 | −761.44713 |  | 0.1507 |
| VASP | r2scan+rvv10 | 600 | Sr16Ge8O32 | 14.745 | 3 | −761.50827 | 0.053 | 0.0288 |
| VASP | r2scan+rvv10 | 600 | Sr16Ge8O32 | 14.745 | 12 | −761.51357 | −0.013 | 0.0283 |
| VASP | r2scan+rvv10 (spin) | 500 | Sr4S4O16 | 12.811 | 10 | −261.16329 |  | 0.1912 |
| VASP | r2scan+rvv10 | 600 | Sr4S4O16 | 12.584 | 6 | −261.28341 | −0.085 | 0.0241 |
| VASP | r2scan+rvv10 | 600 | Sr4S4O16 | 12.584 | 20 | −261.28515 | −0.142 | 0.0241 |
| VASP | r2scan+rvv10 (spin) | 500 | Sr2Ti2O6 | 11.924 | 12 | −138.81966 |  | 0.0113 |
| VASP | r2scan+rvv10 | 600 | Sr2Ti2O6 | 11.824 | 6 | −138.82497 | 0.016 | 0.0024 |
| VASP | r2scan+rvv10 | 600 | Sr2Ti2O6 | 11.824 | 27 | −138.84486 | −0.047 | 0.0079 |
| VASP | r2scan+rvv10 (spin) | 500 | Sr8Ge4O16 | 14.895 | 8 | −380.70320 |  | 0.2141 |
| VASP | r2scan+rvv10 | 600 | Sr8Ge4O16 | 14.734 | 6 | −380.73431 | −0.016 | 0.0117 |
| VASP | r2scan+rvv10 | 600 | Sr8Ge4O16 | 14.734 | 20 | −380.73574 | 0.002 | 0.0114 |
| VASP | r2scan+rvv10 (spin) | 500 | Sr1Ti1O3 | 11.953 | 10 | −69.40312 |  | 0.0000 |
| VASP | r2scan+rvv10 | 600 | Sr1Ti1O3 | 11.838 | 8 | −69.41025 | 0.042 | 0.0000 |
| VASP | r2scan+rvv10 | 600 | Sr1Ti1O3 | 11.838 | 28 | −69.42068 | −0.004 | 0.0000 |
